# Thermal conductivity of the lattice: SbWS4F, polymorph S35

The nominal charges in SbWS4F are Sb +3, W +6, S -2 and F -1.

Thermal conductivity of the lattice of polymorph S35, from three-phonon and isotope scattering in the learned potential (phono3py, relaxation times, with the terms between branches)
| T (K) | Mean over directions (W/(m K)) | Share from coherence between branches |
| --- | --- | --- |
| 100 | 4.67 | 6% |
| 200 | 3.41 | 10% |
| 300 | 2.60 | 13% |
| 600 | 1.58 | 22% |
| 900 | 1.19 | 30% |

At 300 K, in W/(m K)
| Mean | Error bar | Along a | Along b | Along c | Mean with 30 nm grains |
| --- | --- | --- | --- | --- | --- |
| 2.6 | ±0.5 | 3.57 | 4.13 | 0.132 | 1.63 |

Sources of the error bar of S35, added in quadrature
| Source | Arithmetic | Change (W/(m K)) |
| --- | --- | --- |
| Mesh | 2.655 − 2.603 | 0.052 |
| Range of the constants | 3.110 − 2.655 | 0.455 |

Diffusivity κ/C and effusivity √(κC) of S35, from the mean conductivity and the harmonic heat capacity
| T (K) | κ (W/(m K)) | C (MJ/(m³ K)) | Diffusivity (mm²/s) | Effusivity (W √s/(m² K)) |
| --- | --- | --- | --- | --- |
| 100 | 4.67 | 0.877 | 5.32 | 2020 |
| 300 | 2.60 | 1.61 | 1.62 | 2050 |
| 600 | 1.58 | 1.79 | 0.881 | 1680 |

The modes of S35 at 300 K, with medians weighted by the heat carried as particles
| Median frequency (THz) | Speed (km/s) | Lifetime (ps) | Mean free path (nm) |
| --- | --- | --- | --- |
| 4.1 | 1.96 | 15 | 24 |

Anharmonicity of S35
| T (K) | Width ÷ frequency, capped at 100%, mean by heat capacity | Heat capacity in overdamped modes | Anharmonic share of the rms force |
| --- | --- | --- | --- |
| 100 | 4.8% | 0.0% | 21% |
| 300 | 8.6% | 0.6% | 41% |
| 600 | 14.6% | 2.2% | 47% |

Limits and warnings
The bar is the mean's alone, and covers the mesh and the range of the third-order constants, but those constants weren't tested against DFT for S35. It doesn't cover the harmonic supercell's size, four-phonon scattering, the shift of frequencies with temperature or defects, which may matter more.
The formula for the coherence counts beating within one layer, chain or molecular unit as flow, even where no force joins that unit to the next. So it can overstate the conductivity across weak bonds, and with it the mean, which the bar doesn't cover.
In S35 a shorter range for the third-order constants changes the value by 17%, so it isn't converged in that range.
In S35 the modes' widths at 300 K average 9% of their frequencies, counting none as over 100%, and modes wider than their frequency hold 0.6% of the heat capacity. The theory takes the widths to be small, so the value is far rougher than its bar.
With the force constants interpolated between the supercell's own wave vectors, S35 has imaginary modes down to 0.11i THz, which are left out of any sum that meets them. At q = (1/8, 1/8, 3/8) in the conventional cell's reciprocal axes, interpolation gives 0.11i THz, and a supercell that holds that wave vector gives 0.31 THz. So that mode is an artefact of the interpolation.
In S35 41% of the rms force at 300 K isn't harmonic, so its values at that temperature and above are rough.
No separate long-range electric term is added to the phonons, so the splitting of longitudinal from transverse optical modes is missing at Γ and rough near it.
The values are for a perfect crystal, and assume that the phase survives at each temperature.

Wall time and hardware
The test of anharmonicity, the third-order constants and phono3py's three runs, in the learned potential, for S35 (42 atoms in the cell): 1,345 s on one H100 and 20 CPU cores, both shared with up to five other calculations.


The terms between branches here have Lorentzian lines, which overstate the pairs of modes that lie far apart in frequency. A rough
  test took the modes as damped oscillators instead, with 16 wave vectors, a small supercell and the widths found before. At 300 K
  it lowers the mean conductivity of S35 by 1%, or 28% in the worst direction. So the values with Lorentzians are probably too
  high by about that much, which their bars don't cover.

Further known sources of error: the Lorentzian lines, which overstate the terms between branches.